# Adsorption in HSE06 for F1-1: Zn4Cu5Si2

Its self-consistent runs, the preliminary ones and those for corrections included. Energies and band edges depend on the cutoff and k-points, and different programs and functionals share no zero. A gap that is reported also takes in k-points off these meshes
| Program | Functional | Cutoff (eV) | Cell | Å³/atom | k-points | Energy (eV) | Band edges on its mesh (eV) | Pressure (GPa) | Largest force (eV/Å) |
| --- | --- | --- | --- | --- | --- | --- | --- | --- | --- |
| Our DFT code | r2scan+rvv10 | 500 | Cu10Zn8Si4 | 12.663 | 14 | −95454.01461 |  | −0.129 | 0.0402 |
| Our DFT code | r2scan+rvv10 | 500 | Cu10Zn8Si4 | 12.665 | 48 | −95454.11230 |  | −0.000 | 0.0021 |
| Our DFT code | r2scan+rvv10 | 500 | Cu10Zn8Si4 | 12.665 | 99 | −95454.10231 |  | 0.001 | 0.0141 |
| Our DFT code | r2scan+rvv10 | 500 | Zn16Si8Cu20 | 32.158 | 13 | −190896.22842 |  | −1.761 | 0.6082 |
| Our DFT code | r2scan+rvv10 | 500 | Zn16Si8Cu20 | 32.158 | 13 | −190896.31193 |  | −1.805 | 0.5745 |
| Our DFT code | r2scan+rvv10 | 500 | Zn16Si8Cu20C1O1 | 30.760 | 5 | −191715.03081 |  | −1.671 | 0.5984 |
| Our DFT code | r2scan+rvv10 | 500 | Zn16Si8Cu20C1O1 | 30.760 | 7 | −191715.00393 |  | −1.630 | 0.6626 |
| Our DFT code | r2scan+rvv10 | 500 | Zn16Si8Cu20C1O1 | 30.760 | 13 | −191715.04864 |  | −1.645 | 0.6847 |
| Our DFT code | r2scan+rvv10 | 500 | Zn16Si8Cu20 | 32.158 | 13 | −190896.31193 |  | −1.805 | 0.5744 |
| Our DFT code | r2scan+rvv10 | 500 | O1C1 | 975.000 | 1 | −817.71846 | −9.3263 −1.5222 | 0.000 | 0.0030 |
| Our DFT code | hse06+d4 | 420 | Zn16Si8Cu20 | 32.158 | 5 | −190684.41621 |  |  | 0.5676 |
| Our DFT code | hse06+d4 | 420 | Zn16Si8Cu20C1O1 | 30.760 | 5 | −191501.63897 |  |  | 1.1036 |
| Our DFT code | r2scan+rvv10 | 500 | Zn16Si8Cu20C1O1 | 30.760 | 5 | −191715.04226 |  |  | 0.6467 |
| Our DFT code | r2scan+rvv10 | 500 | Zn16Si8Cu20C1O1 | 30.760 | 13 | −191715.04864 |  |  | 0.6847 |
| Our DFT code | r2scan+rvv10 | 500 | Zn16Si8Cu20 | 32.158 | 5 | −190896.27276 |  |  | 0.5455 |
| Our DFT code | r2scan+rvv10 | 500 | Zn16Si8Cu20 | 32.158 | 13 | −190896.31193 |  |  | 0.5744 |
| Our DFT code | hse06+d4 | 420 | O1C1 | 975.000 | 1 | −816.33502 | −10.2184 −1.0442 |  | 0.5041 |
